# A search for the voltage window for S2: Cr2SnCl10

Its self-consistent runs, the preliminary ones and those for corrections included. Energies and band edges depend on the cutoff and k-points, and different programs and functionals share no zero
| Program | Functional | Cutoff (eV) | Cell | Å³/atom | k-points | Energy (eV) | Pressure (GPa) | Largest force (eV/Å) |
| --- | --- | --- | --- | --- | --- | --- | --- | --- |
| VASP | r2scan+rvv10 (spin) | 500 | Cr2Cl6 | 23.656 | 5 | −79.96390 |  | 0.0427 |
| VASP | r2scan+rvv10 (spin) | 600 | Cr2Cl6 | 22.091 | 5 | −80.05510 | 0.007 | 0.0025 |
| VASP | r2scan+rvv10 | 500 | Cr2Cl6 | 22.091 | 5 | −74.74173 |  | 0.5092 |
| VASP | r2scan+rvv10 (spin) | 500 | Cr2Cl6 | 22.091 | 5 | −80.00689 |  | 0.0048 |
| VASP | r2scan+rvv10 (spin) | 500 | Cr2Cl6 | 22.091 | 5 | −79.98529 |  | 0.0216 |
| VASP | r2scan+rvv10 (spin) | 500 | Cr4Cl12 | 22.091 | 4 | −160.01403 |  | 0.0074 |
| VASP | r2scan+rvv10 (spin) | 500 | Cr2Cl6 | 22.091 | 8 | −80.00792 |  | 0.0047 |
| VASP | r2scan+rvv10 (spin) | 500 | Cr4Cl12 | 22.091 | 4 | −159.97105 |  | 0.0191 |
| VASP | r2scan+rvv10 (spin) | 600 | Cr2Cl6 | 22.091 | 23 | −80.05475 | 0.097 | 0.0024 |
| VASP | r2scan+rvv10 (spin) | 500 | Sn4Cl16 | 35.209 | 6 | −212.02109 |  | 0.0291 |
| VASP | r2scan+rvv10 | 600 | Sn4Cl16 | 29.959 | 4 | −212.37503 | −0.001 | 0.0086 |
| VASP | r2scan+rvv10 | 600 | Sn4Cl16 | 29.959 | 14 | −212.38389 | 0.031 | 0.0149 |
| VASP | r2scan+rvv10 (spin) | 500 | Sn4Cl8 | 27.847 | 8 | −157.57299 |  | 0.0583 |
| VASP | r2scan+rvv10 | 600 | Sn4Cl8 | 26.202 | 6 | −157.63221 | 0.089 | 0.0116 |
| VASP | r2scan+rvv10 | 600 | Sn4Cl8 | 26.202 | 20 | −157.66745 | 0.082 | 0.0366 |
| VASP | r2scan+rvv10 (spin) | 500 | Sn1Li2Cl6 | 22.368 | 7 | −81.56321 |  | 0.0096 |
| VASP | r2scan+rvv10 | 600 | Sn1Li2Cl6 | 22.362 | 7 | −81.58458 | 0.012 | 0.0019 |
| VASP | r2scan+rvv10 | 600 | Sn1Li2Cl6 | 22.362 | 19 | −81.58543 | 0.088 | 0.0029 |
| VASP | r2scan+rvv10 (spin) | 500 | Cr2Cl6 | 23.791 | 10 | −79.95654 |  | 0.0726 |
| VASP | r2scan+rvv10 (spin) | 600 | Cr2Cl6 | 22.180 | 10 | −80.05294 | 0.001 | 0.0050 |
| VASP | r2scan+rvv10 | 500 | Cr2Cl6 | 22.180 | 10 | −74.76015 |  | 0.4736 |
| VASP | r2scan+rvv10 (spin) | 500 | Cr2Cl6 | 22.180 | 10 | −80.00567 |  | 0.0054 |
| VASP | r2scan+rvv10 (spin) | 500 | Cr2Cl6 | 22.180 | 10 | −79.98527 |  | 0.0245 |
| VASP | r2scan+rvv10 (spin) | 500 | Cr4Cl12 | 22.180 | 6 | −159.99715 |  | 0.0337 |
| VASP | r2scan+rvv10 (spin) | 500 | Cr2Cl6 | 22.180 | 11 | −80.00527 |  | 0.0060 |
| VASP | r2scan+rvv10 (spin) | 500 | Cr4Cl12 | 22.180 | 6 | −159.97906 |  | 0.0305 |
| VASP | r2scan+rvv10 (spin) | 500 | Cr4Cl12 | 22.180 | 6 | −160.00965 |  | 0.0102 |
| VASP | r2scan+rvv10 (spin) | 600 | Cr2Cl6 | 22.180 | 39 | −80.05272 | 0.097 | 0.0046 |
| VASP | r2scan+rvv10 (spin) | 500 | Sn2Cl8 | 33.323 | 9 | −106.08912 |  | 0.0264 |
| VASP | r2scan+rvv10 | 600 | Sn2Cl8 | 29.546 | 6 | −106.20567 | −0.023 | 0.0043 |
| VASP | r2scan+rvv10 | 600 | Sn2Cl8 | 29.546 | 25 | −106.20713 | 0.040 | 0.0036 |
